# A search for the whole electrode reaction for F1-1: Ca3Sc2P4O16

Its self-consistent runs, the preliminary ones and those for corrections included. Energies and band edges depend on the cutoff and k-points, and different programs and functionals share no zero
| Program | Functional | Cutoff (eV) | Cell | Å³/atom | k-points | Energy (eV) | Pressure (GPa) | Largest force (eV/Å) |
| --- | --- | --- | --- | --- | --- | --- | --- | --- |
| VASP | r2scan+rvv10 (spin) | 500 | Ca3P2O8 | 11.381 | 7 | −140.33340 |  | 0.0481 |
| VASP | r2scan+rvv10 | 600 | Ca3P2O8 | 11.227 | 5 | −140.37692 | −0.016 | 0.0044 |
| VASP | r2scan+rvv10 | 600 | Ca3P2O8 | 11.227 | 28 | −140.37695 | −0.003 | 0.0039 |
| VASP | r2scan+rvv10 (spin) | 500 | Sc2P2O8 | 10.511 | 9 | −129.69092 |  | 0.0733 |
| VASP | r2scan+rvv10 | 600 | Sc2P2O8 | 10.378 | 6 | −129.72901 | 0.046 | 0.0014 |
| VASP | r2scan+rvv10 | 600 | Sc2P2O8 | 10.378 | 27 | −129.72899 | 0.070 | 0.0018 |
| VASP | r2scan+rvv10 (spin) | 500 | Ca1O1 | 13.799 | 16 | −24.02246 |  | 0.0000 |
| VASP | r2scan+rvv10 | 600 | Ca1O1 | 13.624 | 10 | −24.03012 | 0.025 | 0.0000 |
| VASP | r2scan+rvv10 | 600 | Ca1O1 | 13.624 | 35 | −24.03063 | 0.027 | 0.0000 |
| VASP | r2scan+rvv10 (spin) | 500 | Li2O1 | 7.961 | 16 | −19.90133 |  | 0.0000 |
| VASP | r2scan+rvv10 | 600 | Li2O1 | 7.968 | 10 | −19.90801 | 0.002 | 0.0000 |
| VASP | r2scan+rvv10 | 600 | Li2O1 | 7.968 | 35 | −19.90823 | 0.003 | 0.0000 |
| VASP | r2scan+rvv10 (spin) | 500 | Li6P2 | 14.714 | 10 | −48.40952 |  | 0.0117 |
| VASP | r2scan+rvv10 | 600 | Li6P2 | 14.565 | 8 | −48.41711 | 0.006 | 0.0061 |
| VASP | r2scan+rvv10 | 600 | Li6P2 | 14.565 | 24 | −48.44381 | −0.128 | 0.0093 |
| VASP | r2scan+rvv10 (spin) | 500 | Li2Sc2O4 | 10.102 | 12 | −84.72837 |  | 0.0170 |
| VASP | r2scan+rvv10 | 600 | Li2Sc2O4 | 10.015 | 9 | −84.75000 | 0.022 | 0.0068 |
| VASP | r2scan+rvv10 | 600 | Li2Sc2O4 | 10.015 | 30 | −84.75092 | 0.020 | 0.0077 |
